# A pull to the peak of the stress for F2-1: K3AgSe2O6

Its self-consistent runs. A gap that is reported also takes in k-points off these meshes
| Program | Functional | Cutoff (eV) | Cell | Å³/atom | k-points | Energy (eV) | Band edges on its mesh (eV) | Pressure (GPa) | Largest force (eV/Å) |
| --- | --- | --- | --- | --- | --- | --- | --- | --- | --- |
| Our DFT code | r2scan+rvv10 | 500 | K9Ag3Se6O18 | 17.440 | 13 | −79773.87605 | 5.3654 8.6229 | −0.231 | 0.0017 |
| Our DFT code | r2scan+rvv10 | 500 | K9Ag3Se6O18 | 17.615 | 13 | −79773.86081 | 5.2461 8.5002 | −0.599 | 0.0022 |
| Our DFT code | r2scan+rvv10 | 500 | K9Ag3Se6O18 | 17.615 | 13 | −79773.86540 | 5.2445 8.5143 | −0.492 | 0.0014 |
| Our DFT code | r2scan+rvv10 | 500 | K9Ag3Se6O18 | 17.439 | 13 | −79773.87053 | 5.3585 8.6030 | −0.274 | 0.0016 |
| Our DFT code | r2scan+rvv10 | 500 | K9Ag3Se6O18 | 17.439 | 13 | −79773.86982 | 5.3679 8.6024 | −0.217 | 0.0015 |
| Our DFT code | r2scan+rvv10 | 500 | K9Ag3Se6O18 | 17.439 | 13 | −79773.86905 | 5.3701 8.5992 | −0.213 | 0.0008 |
| Our DFT code | r2scan+rvv10 | 500 | K9Ag3Se6O18 | 17.393 | 13 | −79773.87647 | 5.3987 8.6524 | −0.148 | 0.0022 |
| Our DFT code | r2scan+rvv10 | 500 | K9Ag3Se6O18 | 17.396 | 13 | −79773.87648 | 5.3963 8.6514 | −0.153 | 0.0010 |
| Our DFT code | r2scan+rvv10 | 500 | K9Ag3Se6O18 | 17.478 | 13 | −79773.74622 | 5.3876 8.5796 | −0.513 | 0.0016 |
| Our DFT code | r2scan+rvv10 | 500 | K9Ag3Se6O18 | 17.538 | 13 | −79773.74718 | 5.3465 8.5476 | −0.606 | 0.0015 |
| Our DFT code | r2scan+rvv10 | 500 | K9Ag3Se6O18 | 17.532 | 13 | −79773.74720 | 5.3498 8.5508 | −0.594 | 0.0011 |
| Our DFT code | r2scan+rvv10 | 500 | K9Ag3Se6O18 | 17.685 | 13 | −79773.35799 | 5.2780 8.3998 | −1.019 | 0.0010 |
| Our DFT code | r2scan+rvv10 | 500 | K9Ag3Se6O18 | 17.745 | 13 | −79773.35921 | 5.2412 8.3673 | −1.096 | 0.0015 |
| Our DFT code | r2scan+rvv10 | 500 | K9Ag3Se6O18 | 17.764 | 13 | −79773.35934 | 5.2302 8.3570 | −1.117 | 0.0021 |
| Our DFT code | r2scan+rvv10 | 500 | K9Ag3Se6O18 | 17.969 | 13 | −79772.87095 | 5.0560 8.3342 | −1.451 | 0.0081 |
| Our DFT code | r2scan+rvv10 | 500 | K9Ag3Se6O18 | 18.036 | 13 | −79772.90955 | 5.0345 8.3368 | −1.326 | 0.0063 |
| Our DFT code | r2scan+rvv10 | 500 | K9Ag3Se6O18 | 17.919 | 13 | −79772.91376 | 5.1150 8.4060 | −1.217 | 0.0051 |
| Our DFT code | r2scan+rvv10 | 500 | K9Ag3Se6O18 | 17.877 | 13 | −79772.91428 | 5.1478 8.4344 | −1.168 | 0.0100 |
| Our DFT code | r2scan+rvv10 | 500 | K9Ag3Se6O18 | 17.942 | 13 | −79772.39601 | 5.1017 8.4272 | −0.625 | 0.0027 |
| Our DFT code | r2scan+rvv10 | 500 | K9Ag3Se6O18 | 18.313 | 13 | −79772.45519 | 4.7711 8.1777 | −1.125 | 0.0089 |
| Our DFT code | r2scan+rvv10 | 500 | K9Ag3Se6O18 | 18.369 | 13 | −79772.46170 | 4.7156 8.1258 | −1.146 | 0.0111 |
| Our DFT code | r2scan+rvv10 | 500 | K9Ag3Se6O18 | 18.399 | 13 | −79772.46451 | 4.7016 8.1006 | −1.133 | 0.0096 |
| Our DFT code | r2scan+rvv10 | 500 | K9Ag3Se6O18 | 18.410 | 13 | −79772.46517 | 4.7011 8.0969 | −1.132 | 0.0086 |
| Our DFT code | r2scan+rvv10 | 500 | K9Ag3Se6O18 | 17.827 | 13 | −79773.13927 | 5.2104 8.4753 | −1.081 | 0.0051 |
| Our DFT code | r2scan+rvv10 | 500 | K9Ag3Se6O18 | 17.870 | 13 | −79773.14737 | 5.2069 8.4747 | −1.051 | 0.0064 |
| Our DFT code | r2scan+rvv10 | 500 | K9Ag3Se6O18 | 17.921 | 13 | −79773.18590 | 5.1822 8.4597 | −1.034 | 0.0085 |
| Our DFT code | r2scan+rvv10 | 500 | K9Ag3Se6O18 | 18.001 | 13 | −79773.20887 | 5.1196 8.4158 | −1.065 | 0.0103 |
| Our DFT code | r2scan+rvv10 | 500 | K9Ag3Se6O18 | 17.933 | 13 | −79773.22166 | 5.1611 8.4660 | −1.042 | 0.0048 |
| Our DFT code | r2scan+rvv10 | 500 | K9Ag3Se6O18 | 17.890 | 13 | −79773.22370 | 5.1902 8.4990 | −1.005 | 0.0046 |
| Our DFT code | r2scan+rvv10 | 500 | K9Ag3Se6O18 | 18.146 | 13 | −79772.68932 | 4.8436 8.2474 | −0.964 | 0.0054 |
| Our DFT code | r2scan+rvv10 | 500 | K9Ag3Se6O18 | 18.181 | 13 | −79772.69089 | 4.8249 8.2192 | −1.004 | 0.0073 |
| Our DFT code | r2scan+rvv10 | 500 | K9Ag3Se6O18 | 18.199 | 13 | −79772.69148 | 4.8153 8.2054 | −1.007 | 0.0097 |
| Our DFT code | r2scan+rvv10 | 500 | K9Ag3Se6O18 | 17.892 | 13 | −79773.07620 | 5.1770 8.4666 | −1.035 | 0.0034 |
| Our DFT code | r2scan+rvv10 | 500 | K9Ag3Se6O18 | 17.951 | 13 | −79773.10690 | 5.1204 8.4312 | −1.103 | 0.0027 |
| Our DFT code | r2scan+rvv10 | 500 | K9Ag3Se6O18 | 17.954 | 13 | −79773.10800 | 5.1196 8.4265 | −1.109 | 0.0054 |
| Our DFT code | r2scan+rvv10 | 500 | K9Ag3Se6O18 | 18.039 | 13 | −79772.79382 | 4.9073 8.3061 | −0.933 | 0.0060 |
| Our DFT code | r2scan+rvv10 | 500 | K9Ag3Se6O18 | 18.061 | 13 | −79772.79468 | 4.8946 8.2861 | −0.963 | 0.0060 |
